# A shear to the peak of the stress for S1: LuTa3SeBr22

Its self-consistent runs, the preliminary ones and those for corrections included. Energies and band edges depend on the cutoff and k-points, and different programs and functionals share no zero. A gap that is reported also takes in k-points off these meshes
| Program | Functional | Cutoff (eV) | Cell | Å³/atom | k-points | Energy (eV) | Band edges on its mesh (eV) | Pressure (GPa) | Largest force (eV/Å) |
| --- | --- | --- | --- | --- | --- | --- | --- | --- | --- |
| Our DFT code | r2scan+rvv10 | 500 | Lu1Ta3Se1Br22 | 31.033 | 10 | −111482.68342 | 2.6579 4.8007 | 0.000 | 0.0022 |
| Our DFT code | r2scan+rvv10 | 500 | Lu1Ta3Se1Br22 | 31.033 | 31 | −111482.68374 | 2.6816 4.8042 | −0.000 | 0.0024 |
| Our DFT code | r2scan+rvv10 | 500 | Lu1Ta3Se1Br22 | 31.033 | 14 | −111482.68147 | 2.6715 4.7937 | 0.000 | 0.0010 |
| Our DFT code | r2scan+rvv10 | 500 | Lu1Ta3Se1Br22 | 31.343 | 14 | −111482.67517 | 2.5652 4.6651 | −0.119 | 0.0011 |
| Our DFT code | r2scan+rvv10 | 500 | Lu1Ta3Se1Br22 | 31.343 | 14 | −111482.67423 | 2.5681 4.6954 | −0.135 | 0.0021 |
| Our DFT code | r2scan+rvv10 | 500 | Lu1Ta3Se1Br22 | 31.343 | 14 | −111482.67513 | 2.5634 4.6926 | −0.105 | 0.0015 |
| Our DFT code | r2scan+rvv10 | 500 | Lu1Ta3Se1Br22 | 31.033 | 14 | −111482.67933 | 2.6708 4.7924 | 0.004 | 0.0015 |
| Our DFT code | r2scan+rvv10 | 500 | Lu1Ta3Se1Br22 | 31.033 | 14 | −111482.67971 | 2.6710 4.7888 | 0.003 | 0.0018 |
| Our DFT code | r2scan+rvv10 | 500 | Lu1Ta3Se1Br22 | 31.033 | 14 | −111482.65233 | 2.7133 4.7725 | 0.030 | 0.0014 |
| Our DFT code | r2scan+rvv10 | 500 | Lu1Ta3Se1Br22 | 31.115 | 14 | −111482.65283 | 2.6837 4.7489 | −0.003 | 0.0016 |
| Our DFT code | r2scan+rvv10 | 500 | Lu1Ta3Se1Br22 | 31.108 | 14 | −111482.65284 | 2.6861 4.7506 | −0.000 | 0.0010 |
| Our DFT code | r2scan+rvv10 | 500 | Lu1Ta3Se1Br22 | 31.209 | 14 | −111482.58528 | 2.7022 4.6873 | 0.038 | 0.0011 |
| Our DFT code | r2scan+rvv10 | 500 | Lu1Ta3Se1Br22 | 31.328 | 14 | −111482.58635 | 2.6584 4.6504 | −0.003 | 0.0019 |
| Our DFT code | r2scan+rvv10 | 500 | Lu1Ta3Se1Br22 | 31.320 | 14 | −111482.58635 | 2.6614 4.6540 | −0.000 | 0.0009 |
| Our DFT code | r2scan+rvv10 | 500 | Lu1Ta3Se1Br22 | 31.531 | 14 | −111482.52770 | 2.6203 4.5794 | −0.000 | 0.0008 |
| Our DFT code | r2scan+rvv10 | 500 | Lu1Ta3Se1Br22 | 31.531 | 14 | −111482.52770 | 2.6194 4.5804 | −0.000 | 0.0023 |
| Our DFT code | r2scan+rvv10 | 500 | Lu1Ta3Se1Br22 | 31.214 | 14 | −111482.62125 | 2.6750 4.6993 | −0.003 | 0.0010 |
| Our DFT code | r2scan+rvv10 | 500 | Lu1Ta3Se1Br22 | 31.203 | 14 | −111482.62126 | 2.6791 4.7027 | 0.000 | 0.0016 |
| Our DFT code | r2scan+rvv10 | 500 | Lu1Ta3Se1Br22 | 31.425 | 14 | −111482.55370 | 2.6434 4.6137 | 0.003 | 0.0013 |
| Our DFT code | r2scan+rvv10 | 500 | Lu1Ta3Se1Br22 | 31.433 | 14 | −111482.55370 | 2.6404 4.6124 | 0.000 | 0.0011 |
| Our DFT code | r2scan+rvv10 | 500 | Lu1Ta3Se1Br22 | 31.377 | 14 | −111482.56947 | 2.6513 4.6317 | −0.000 | 0.0014 |
